# Phonons of Cu in DFT: Na2Li3In2Cu3Ag2Sn4S2O12

Calculated with VASP (r²SCAN+rVV10) and phonopy.

## The displacements

| Run | Atom | Displacement (Å) | Energy above the undisplaced cell (meV) | Restoring force over displacement (eV/Å²) | Electronic steps |
| --- | --- | --- | --- | --- | --- |
| 1 | Cu 1 | 0.0000 0.0141 0.0141 | 1.58 | 7.936 | 13 |
| 2 | Cu 1 | 0.0000 −0.0141 −0.0141 | 1.58 | 7.935 | 13 |

## The run that the report quotes

```
DAV:   7    -0.284762368333E+03   -0.50595E-04   -0.25356E-04 12124   0.151E-01    0.307E-01
DAV:   8    -0.284762402413E+03   -0.34081E-04   -0.25995E-04 11364   0.131E-01    0.179E-01
DAV:   9    -0.284762399842E+03    0.25718E-05   -0.14604E-04 11484   0.113E-01    0.107E-01
DAV:  10    -0.284762398201E+03    0.16409E-05   -0.59515E-05 11156   0.650E-02    0.612E-02
DAV:  11    -0.284762396003E+03    0.21977E-05   -0.24718E-05 13492   0.451E-02    0.223E-02
DAV:  12    -0.284762396094E+03   -0.91430E-07   -0.81115E-06 10308   0.241E-02    0.936E-03
DAV:  13    -0.284762395694E+03    0.40093E-06   -0.11533E-06  5356   0.103E-02
   1 F= -.28476240E+03 E0= -.28474187E+03  d E =-.410434E-01
```

```
  FREE ENERGIE OF THE ION-ELECTRON SYSTEM (eV)
  ---------------------------------------------------
  free  energy   TOTEN  =      -284.76239569 eV

  energy  without entropy=     -284.72135233  energy(sigma->0) =     -284.74187401
 POSITION                                       TOTAL-FORCE (eV/Angst)
 -----------------------------------------------------------------------------------
      0.00000      0.01414      0.01414        -0.000000     -0.112228     -0.112228
      0.00000      1.78035      1.78035        -0.000000      0.031153      0.031153
      0.00000      3.56071      3.56071        -0.000000      0.027953      0.027953
      1.78035      0.00000      1.78035         0.016098     -0.001372      0.014127
      1.78035      1.78035      3.56071         0.000089      0.001539      0.001386
      1.78035      3.56071      5.34106        -0.015254      0.013505     -0.001137
      3.56071      0.00000      3.56071         0.015254     -0.001137      0.013505
      3.56071      1.78035      5.34106        -0.016098      0.014127     -0.001372
      3.56071      3.56071      7.12141        -0.000089      0.001386      0.001539
      1.78035      1.78035      0.00000         0.016098      0.014127     -0.001372
      1.78035      3.56071      1.78035         0.000089      0.001386      0.001539
      1.78035      5.34106      3.56071        -0.015254     -0.001137      0.013505
      3.56071      1.78035      1.78035         0.000863      0.000622      0.000622
      3.56071      3.56071      3.56071        -0.000990      0.000443      0.000443
      3.56071      5.34106      5.34106        -0.000137     -0.000726     -0.000726
      5.34106      1.78035      3.56071        -0.000000     -0.001916     -0.001784
      5.34106      3.56071      5.34106        -0.000000      0.000622     -0.000747
      5.34106      5.34106      7.12141        -0.000000     -0.000713      0.000886
      3.56071      3.56071      0.00000         0.015254      0.013505     -0.001137
      3.56071      5.34106      1.78035        -0.016098     -0.001372      0.014127
      3.56071      7.12141      3.56071        -0.000089      0.001539      0.001386
      5.34106      3.56071      1.78035        -0.000000     -0.001784     -0.001916
      5.34106      5.34106      3.56071        -0.000000     -0.000747      0.000622
      5.34106      7.12141      5.34106        -0.000000      0.000886     -0.000713
      7.12141      3.56071      3.56071         0.000990      0.000443      0.000443
      7.12141      5.34106      5.34106         0.000137     -0.000726     -0.000726
      7.12141      7.12141      7.12141        -0.000863      0.000622      0.000622
 -----------------------------------------------------------------------------------
    total drift:                                0.000002     -0.000873     -0.000873
```

## Frequencies at the wave vectors that the supercell holds, in THz

(0.000, 0.000, 0.333): 3.16 3.16 7.04

(0.000, −0.333, 0.333): 4.60 6.66 6.73

(0.000, 0.333, 0.333): 4.79 4.79 6.98
